# The study of a defect for S2: LiAgH2O2

Its self-consistent runs, the preliminary ones and those for corrections included. Energies and band edges depend on the cutoff and k-points, and different programs and functionals share no zero. A gap that is reported also takes in k-points off these meshes
| Program | Functional | Cutoff (eV) | Cell | Å³/atom | k-points | Energy (eV) | Band edges on its mesh (eV) | Pressure (GPa) | Largest force (eV/Å) |
| --- | --- | --- | --- | --- | --- | --- | --- | --- | --- |
| Our DFT code | r2scan+rvv10 | 500 | Li4Ag4O8H8 | 9.223 | 18 | −35909.15828 | 6.1913 8.2021 | −0.217 | 0.0415 |
| Our DFT code | r2scan+rvv10 | 500 | Li4Ag4O8H8 | 9.197 | 18 | −35909.16143 | 6.2379 8.2318 | −0.001 | 0.0038 |
| Our DFT code | r2scan+rvv10 | 500 | Li4Ag4O8H8 | 9.197 | 63 | −35909.16136 | 6.2379 8.2318 | −0.001 | 0.0037 |
| Our DFT code | r2scan (the frozen core as stored) | 500 | Li4Ag4O8H8 | 9.197 | 18 | −35919.15344 | 6.2464 8.2759 | 1.050 | 0.0672 |
| Our DFT code | r2scan (the frozen core as stored) | 500 | Li4Ag4O8H8 | 9.197 | 63 | −35919.15337 | 6.2464 8.2759 | 1.050 | 0.0672 |
| Our DFT code | r2scan (the frozen core as stored) | 500 | Li4Ag4O8H8 | 9.197 | 63 | −35919.15337 | 6.2464 8.2759 |  |  |
| Our DFT code | hse06 (the frozen core as stored) | 500 | Li4Ag4O8H8 | 9.197 | 20 | −35864.85644 | 5.5719 8.6031 |  |  |
| Our DFT code | r2scan (the frozen core as stored) | 500 | Li4Ag4O8H8 | 9.197 | 32 | −35919.15339 | 6.2695 8.2759 | 1.050 | 0.0672 |
| VASP | r2scan | 420 | Li4Ag4O8H8 | 9.197 | 32 | −197.79919 |  | −0.850 | 0.1471 |
| VASP | r2scan+rvv10 | 420 | Li4Ag4O8H8 | 9.197 | 32 | −194.53557 |  | −1.871 | 0.2107 |
| Our DFT code | r2scan | 500 | Li4Ag4O8H8 | 9.197 | 18 | −35919.14747 | 6.2494 8.2782 | 1.071 | 0.0638 |
| Our DFT code | r2scan | 500 | Li4Ag4O8H8 | 9.197 | 63 | −35919.14739 | 6.2494 8.2782 | 1.071 | 0.0637 |
| Our DFT code | r2scan | 500 | Li4Ag4O8H8 | 9.197 | 18 | −35919.14747 | 6.2494 8.2782 |  |  |
| Our DFT code | r2scan | 500 | Li4Ag4O8H8 | 9.197 | 26 | −35919.14732 | 6.2494 8.2782 |  |  |
| VASP | r2scan+rvv10 | 420 | Ag1 | 17.278 | 104 | −21.03347 |  | −1.804 | 0.0000 |
| VASP | r2scan+rvv10 | 420 | Cu1 | 11.438 | 145 | −10.53634 |  | −1.909 | 0.0000 |
| VASP | r2scan+rvv10 | 420 | H2 | 764.940 | 1 | −6.80923 |  | −0.011 | 0.0265 |
| VASP | r2scan+rvv10 | 420 | Li1 | 21.007 | 104 | −2.31585 |  | 0.018 | 0.0000 |
| Our DFT code | r2scan+rvv10 (spin) | 500 | Li2Ag6O4 | 13.992 | 17 | −48293.89851 | 10.9695 11.9750 | −1.562 | 0.0301 |
| Our DFT code | r2scan+rvv10 | 500 | Li2Ag6O4 | 13.711 | 11 | −48293.91221 | 11.3297 12.3473 | 0.026 | 0.0056 |
| Our DFT code | r2scan+rvv10 | 500 | Li2Ag6O4 | 13.711 | 48 | −48293.91682 | 11.3285 12.3461 | −0.003 | 0.0030 |
| Our DFT code | r2scan+rvv10 (spin) | 500 | Li2H6O4 | 7.733 | 55 | −2784.65616 | −0.4592 4.8031 | −1.705 | 0.0691 |
| Our DFT code | r2scan+rvv10 | 500 | Li2H6O4 | 7.343 | 37 | −2784.68746 | −0.2023 5.3076 | −0.013 | 0.0153 |
| Our DFT code | r2scan+rvv10 | 500 | Li2H6O4 | 7.323 | 38 | −2784.68794 | −0.1770 5.3401 | −0.004 | 0.0010 |
| Our DFT code | r2scan+rvv10 | 500 | Li2H6O4 | 7.323 | 251 | −2784.68794 | −0.1386 5.3401 | −0.004 | 0.0009 |
| Our DFT code | r2scan+rvv10 (spin) | 500 | Ag4O4 | 13.552 | 28 | −32672.83691 | 11.3454 11.5753 | −1.983 | 0.1162 |
| Our DFT code | r2scan+rvv10 | 500 | Ag4O4 | 13.181 | 28 | −32672.85927 | 11.8942 12.1089 | 0.150 | 0.0118 |
| Our DFT code | r2scan+rvv10 | 500 | Ag4O4 | 13.181 | 118 | −32672.85631 | 11.8953 12.0524 | 0.158 | 0.0086 |
| Our DFT code | r2scan+rvv10 | 500 | Ag4O4 | 13.181 | 100 | −32672.85623 | 11.8953 12.0348 | 0.158 | 0.0086 |
| Our DFT code | r2scan+rvv10 (spin) | 420 | Ag4O4 | 13.181 | 39 | −32672.49064 |  | 1.102 | 0.3956 |
| Our DFT code | r2scan+rvv10 | 420 | Ag4O4 | 13.181 | 39 | −32672.82127 | 11.8958 12.1130 | 0.184 | 0.0079 |
| Our DFT code | r2scan+rvv10 (spin) | 500 | Ag6O2 | 15.246 | 18 | −46745.63248 |  | −2.046 | 0.0699 |
| Our DFT code | r2scan+rvv10 | 500 | Ag6O2 | 15.000 | 24 | −46745.63729 |  | −0.164 | 0.0434 |
| Our DFT code | r2scan+rvv10 (spin) | 420 | Ag6O2 | 15.000 | 44 | −46745.60843 |  | −0.212 | 0.0472 |
| Our DFT code | r2scan+rvv10 | 420 | Ag6O2 | 15.000 | 44 | −46745.60843 |  | −0.211 | 0.0468 |
| Our DFT code | r2scan+rvv10 | 500 | Ag6O2 | 15.000 | 116 | −46745.64350 |  | −0.209 | 0.0472 |
| Our DFT code | r2scan+rvv10 (spin) | 420 | Ag6O2 | 15.000 | 44 | −46745.17717 |  | 0.146 | 0.0504 |
| Our DFT code | r2scan+rvv10 (spin) | 500 | Li8H8O8 | 7.588 | 12 | −6332.70114 | 0.7328 6.0763 | −0.350 | 0.0334 |
| Our DFT code | r2scan+rvv10 | 500 | Li8H8O8 | 7.533 | 9 | −6332.70438 | 0.7669 6.1568 | −0.064 | 0.0091 |
| Our DFT code | r2scan+rvv10 | 500 | Li8H8O8 | 7.533 | 30 | −6332.70433 | 0.7669 6.1569 | −0.063 | 0.0091 |
| Our DFT code | r2scan+rvv10 (spin) | 500 | Cu2Ag2O4 | 11.710 | 20 | −30731.65071 | 11.7072 11.7139 | −0.268 | 0.5511 |
| Our DFT code | r2scan+rvv10 (spin) | 500 | Cu2Ag2O4 | 11.557 | 24 | −30731.72237 |  | −0.137 | 0.0012 |
| Our DFT code | r2scan+rvv10 | 420 | Cu2Ag2O4 | 11.557 | 28 | −30730.91185 |  | −0.447 | 0.0432 |
| Our DFT code | r2scan+rvv10 (spin) | 420 | Cu2Ag2O4 | 11.557 | 28 | −30731.68434 |  | −0.098 | 0.0040 |
| Our DFT code | r2scan+rvv10 (spin) | 420 | Cu4Ag4O8 | 11.557 | 36 | −61463.11644 |  | −0.302 | 0.0991 |
| Our DFT code | r2scan+rvv10 (spin) | 420 | Cu2Ag2O4 | 11.557 | 36 | −30731.70323 | 11.8190 12.0874 | −0.197 | 0.0038 |
| Our DFT code | r2scan+rvv10 (spin) | 420 | Cu4Ag4O8 | 11.557 | 36 | −61463.14322 | 12.0778 12.1579 | −0.345 | 0.1261 |
| Our DFT code | r2scan+rvv10 (spin) | 500 | Cu2Ag2O4 | 11.557 | 56 | −30731.73923 | 11.8034 12.0779 | −0.200 | 0.0050 |
| Our DFT code | r2scan+rvv10 (spin) | 500 | Cu4Li4O8 | 8.902 | 24 | −31887.15382 | 7.6380 8.7860 | −2.028 | 0.0589 |
| Our DFT code | r2scan+rvv10 | 500 | Cu4Li4O8 | 8.724 | 17 | −31887.17522 | 7.9066 9.0534 | −0.052 | 0.0275 |
| Our DFT code | r2scan+rvv10 | 500 | Cu4Li4O8 | 8.724 | 93 | −31887.17293 | 7.9394 9.0460 | −0.050 | 0.0279 |

Its other runs
| Program | Run | Functional | Cutoff or basis | Atoms | k-mesh | Charge | Energy (eV) | Levels round the gap (eV) |
| --- | --- | --- | --- | --- | --- | --- | --- | --- |
| VASP | supercell | pbesol | 420 eV | 96 | one point |  | −461.46483 | 2.500 2.527 4.775 5.022 |
| VASP | supercell | pbesol | 420 eV | 96 | one point |  | −462.72783 | 2.434 2.525 4.707 4.918 |
| VASP | supercell | pbesol | 420 eV | 96 | one point | +2 | −467.62765 | 2.110 2.364 2.426 4.772 |
| VASP | supercell | pbesol | 420 eV | 96 | one point | +2 | −467.63056 | 2.109 2.365 2.427 4.773 |
| VASP | supercell | pbesol | 420 eV | 96 | one point | +2 | −467.13094 | 2.153 2.337 2.375 4.754 |
| VASP | supercell | pbesol | 420 eV | 96 | one point | -2 | −453.92999 | 2.421 3.802 4.586 4.819 |
| VASP | supercell | pbesol | 420 eV | 96 | one point | -2 | −453.92704 | 2.416 3.818 4.597 4.830 |
| VASP | supercell | pbesol | 420 eV | 96 | one point | -2 | −453.93050 | 2.420 3.812 4.598 4.826 |
| VASP | supercell | pbesol | 420 eV | 96 | one point | -2 | −453.70676 | 2.452 3.971 4.657 4.838 |
| VASP | supercell | pbesol | 420 eV | 96 | one point | -2 | −453.83250 | 2.399 3.950 4.594 4.811 |
| VASP | supercell | pbesol | 420 eV | 96 | one point |  | −462.72787 | 2.434 2.521 4.706 4.916 |
| VASP | supercell | pbesol | 420 eV | 96 | one point | -1 | −458.08415 | 2.470 4.577 4.786 4.845; 2.425 2.491 4.620 4.830 |
| VASP | supercell | pbesol | 420 eV | 96 | one point | -1 | −458.07784 | 2.468 4.549 4.747 4.849; 2.430 2.486 4.607 4.799 |
| VASP | supercell | pbesol | 420 eV | 96 | one point | -1 | −458.08395 | 2.470 4.577 4.786 4.845; 2.426 2.491 4.620 4.829 |
| VASP | supercell | pbesol | 420 eV | 96 | one point | +1 | −465.21316 | 2.367 2.416 4.729 4.944; 2.199 2.435 2.477 4.755 |
| VASP | supercell | pbesol | 420 eV | 96 | one point | +1 | −465.21260 | 2.366 2.414 4.726 4.941; 2.199 2.433 2.476 4.753 |
| VASP | supercell | r2scan+rvv10 | 420 eV | 96 | one point |  | −777.98411 | 2.206 2.243 4.844 5.083 |
| VASP | supercell | r2scan+rvv10 | 420 eV | 96 | one point |  | −767.76437 | 2.154 2.288 4.787 4.983 |
| VASP | supercell | r2scan+rvv10 | 420 eV | 96 | one point | -2 | −758.90910 | 2.174 3.795 4.643 4.872 |
| VASP | supercell | r2scan+rvv10 | 420 eV | 96 | one point | +1 | −770.00579 | 2.056 2.148 4.803 5.012; 1.999 2.187 2.240 4.844 |
